# Tests for magnetic moments: K7Na7Tl7Ag7Hg8O18

The nominal charges in K7Na7Tl7Ag7Hg8O18 are K +1, Na +1, Tl +1, Ag +1, Hg +1 and O -2.

Our DFT code, spin-polarised r²SCAN, polymorph F1-12, seeded moments: parallel (some lines and columns)
Crystal: 54 atoms, lattice volume = 1025.642 Å³
Starting moments: Σ|m| = 54 μB on 54 of 54 sites
SCF iter   1: F=-275402.771430 eV  dr2=1.42e2  M=4.661 μB ∫|m|=10.059 μB
SCF iter   2: F=-275484.321104 eV  dr2=4.20e1  M=0.577 μB ∫|m|=6.566 μB
SCF iter  11: F=-275508.458864 eV  dr2=9.18e-4  M=0.000 μB ∫|m|=0.294 μB
SCF iter  21: F=-275508.461038 eV  dr2=1.89e-10  M=0.000 μB ∫|m|=0.000 μB
SCF converged after 21 iterations
Magnetization: 0.0000 μB (309.0000 up, 309.0000 down)
Absolute magnetization: 0.0001 μB (∫|ρ↑−ρ↓|, with the PAW one-centre terms)
E sigma→0 (E₀):  -275508.461038 eV

Our DFT code, spin-polarised r²SCAN, polymorph F1-12, seeded moments: opposed 1 (some lines and columns)
Crystal: 54 atoms, lattice volume = 1025.642 Å³
Starting moments: Σ|m| = 54 μB on 54 of 54 sites
SCF iter   1: F=-275415.866030 eV  dr2=1.28e2  M=-1.278 μB ∫|m|=10.340 μB
SCF iter   2: F=-275485.597396 eV  dr2=3.96e1  M=-0.000 μB ∫|m|=7.348 μB
SCF iter  11: F=-275508.459331 eV  dr2=1.30e-4  M=0.000 μB ∫|m|=0.269 μB
SCF iter  21: F=-275508.461038 eV  dr2=7.61e-11  M=0.000 μB ∫|m|=0.000 μB
SCF converged after 21 iterations
Magnetization: 0.0000 μB (309.0000 up, 309.0000 down)
Absolute magnetization: 0.0001 μB (∫|ρ↑−ρ↓|, with the PAW one-centre terms)
E sigma→0 (E₀):  -275508.461038 eV

Our DFT code, spin-polarised r²SCAN, polymorph F1-12, seeded moments: opposed 2 (some lines and columns)
Crystal: 54 atoms, lattice volume = 1025.642 Å³
Starting moments: Σ|m| = 54 μB on 54 of 54 sites
SCF iter   1: F=-275414.429672 eV  dr2=1.29e2  M=0.188 μB ∫|m|=10.278 μB
SCF iter   2: F=-275485.990722 eV  dr2=3.91e1  M=0.001 μB ∫|m|=7.175 μB
SCF iter  11: F=-275508.459108 eV  dr2=1.29e-4  M=0.000 μB ∫|m|=0.289 μB
SCF iter  21: F=-275508.461038 eV  dr2=4.91e-11  M=0.000 μB ∫|m|=0.000 μB
SCF converged after 21 iterations
Magnetization: 0.0000 μB (309.0000 up, 309.0000 down)
Absolute magnetization: 0.0001 μB (∫|ρ↑−ρ↓|, with the PAW one-centre terms)
E sigma→0 (E₀):  -275508.461038 eV

Our DFT code, spin-polarised r²SCAN, polymorph F1-16, seeded moments: parallel (some lines and columns)
Crystal: 54 atoms, lattice volume = 1018.422 Å³
Starting moments: Σ|m| = 54 μB on 54 of 54 sites
SCF iter   1: F=-275396.993687 eV  dr2=1.50e2  M=5.068 μB ∫|m|=10.139 μB
SCF iter   2: F=-275481.880709 eV  dr2=4.65e1  M=0.332 μB ∫|m|=6.553 μB
SCF iter  11: F=-275508.450355 eV  dr2=5.43e-4  M=0.000 μB ∫|m|=0.337 μB
SCF iter  20: F=-275508.452818 eV  dr2=6.53e-10  M=0.000 μB ∫|m|=0.000 μB
SCF converged after 20 iterations
Magnetization: 0.0000 μB (309.0000 up, 309.0000 down)
Absolute magnetization: 0.0001 μB (∫|ρ↑−ρ↓|, with the PAW one-centre terms)
E sigma→0 (E₀):  -275508.452818 eV

Our DFT code, spin-polarised r²SCAN, polymorph F1-16, seeded moments: opposed 1 (some lines and columns)
Crystal: 54 atoms, lattice volume = 1018.422 Å³
Starting moments: Σ|m| = 54 μB on 54 of 54 sites
SCF iter   1: F=-275413.927331 eV  dr2=1.32e2  M=0.141 μB ∫|m|=10.402 μB
SCF iter   2: F=-275488.262633 eV  dr2=3.64e1  M=-0.000 μB ∫|m|=7.205 μB
SCF iter  11: F=-275508.451212 eV  dr2=1.10e-4  M=0.000 μB ∫|m|=0.257 μB
SCF iter  21: F=-275508.452818 eV  dr2=4.16e-11  M=0.000 μB ∫|m|=0.000 μB
SCF converged after 21 iterations
Magnetization: 0.0000 μB (309.0000 up, 309.0000 down)
Absolute magnetization: 0.0001 μB (∫|ρ↑−ρ↓|, with the PAW one-centre terms)
E sigma→0 (E₀):  -275508.452818 eV

Our DFT code, spin-polarised r²SCAN, polymorph F1-16, seeded moments: opposed 2 (some lines and columns)
Crystal: 54 atoms, lattice volume = 1018.422 Å³
Starting moments: Σ|m| = 54 μB on 54 of 54 sites
SCF iter   1: F=-275414.786801 eV  dr2=1.31e2  M=-0.078 μB ∫|m|=10.050 μB
SCF iter   2: F=-275488.165562 eV  dr2=3.66e1  M=0.000 μB ∫|m|=7.020 μB
SCF iter  11: F=-275508.451100 eV  dr2=1.03e-4  M=0.000 μB ∫|m|=0.268 μB
SCF iter  21: F=-275508.452818 eV  dr2=4.50e-11  M=0.000 μB ∫|m|=0.000 μB
SCF converged after 21 iterations
Magnetization: 0.0000 μB (309.0000 up, 309.0000 down)
Absolute magnetization: 0.0001 μB (∫|ρ↑−ρ↓|, with the PAW one-centre terms)
E sigma→0 (E₀):  -275508.452818 eV

Our DFT code, spin-polarised r²SCAN, polymorph F1-20, seeded moments: parallel (some lines and columns)
Crystal: 54 atoms, lattice volume = 1031.177 Å³
Starting moments: Σ|m| = 54 μB on 54 of 54 sites
SCF iter   1: F=-275348.156906 eV  dr2=2.04e2  M=5.573 μB ∫|m|=10.375 μB
SCF iter   2: F=-275478.312321 eV  dr2=5.03e1  M=0.522 μB ∫|m|=6.581 μB
SCF iter  11: F=-275508.269558 eV  dr2=2.47e-3  M=0.000 μB ∫|m|=0.343 μB
SCF iter  21: F=-275508.272813 eV  dr2=6.04e-10  M=0.000 μB ∫|m|=0.000 μB
SCF converged after 21 iterations
Magnetization: 0.0000 μB (309.0000 up, 309.0000 down)
Absolute magnetization: 0.0001 μB (∫|ρ↑−ρ↓|, with the PAW one-centre terms)
E sigma→0 (E₀):  -275508.272813 eV

Our DFT code, spin-polarised r²SCAN, polymorph F1-20, seeded moments: opposed 1 (some lines and columns)
Crystal: 54 atoms, lattice volume = 1031.177 Å³
Starting moments: Σ|m| = 54 μB on 54 of 54 sites
SCF iter   1: F=-275353.713146 eV  dr2=1.98e2  M=-0.493 μB ∫|m|=10.734 μB
SCF iter   2: F=-275481.066473 eV  dr2=4.61e1  M=0.000 μB ∫|m|=7.233 μB
SCF iter  11: F=-275508.272382 eV  dr2=3.24e-4  M=0.000 μB ∫|m|=0.102 μB
SCF iter  21: F=-275508.272813 eV  dr2=1.33e-10  M=0.000 μB ∫|m|=0.000 μB
SCF converged after 21 iterations
Magnetization: 0.0000 μB (309.0000 up, 309.0000 down)
Absolute magnetization: 0.0001 μB (∫|ρ↑−ρ↓|, with the PAW one-centre terms)
E sigma→0 (E₀):  -275508.272813 eV

Our DFT code, spin-polarised r²SCAN, polymorph F1-20, seeded moments: opposed 2 (some lines and columns)
Crystal: 54 atoms, lattice volume = 1031.177 Å³
Starting moments: Σ|m| = 54 μB on 54 of 54 sites
SCF iter   1: F=-275354.617845 eV  dr2=1.97e2  M=-1.476 μB ∫|m|=10.613 μB
SCF iter   2: F=-275480.500192 eV  dr2=4.69e1  M=0.000 μB ∫|m|=7.061 μB
SCF iter  11: F=-275508.272439 eV  dr2=2.99e-4  M=0.000 μB ∫|m|=0.091 μB
SCF iter  21: F=-275508.272813 eV  dr2=1.28e-10  M=0.000 μB ∫|m|=0.000 μB
SCF converged after 21 iterations
Magnetization: 0.0000 μB (309.0000 up, 309.0000 down)
Absolute magnetization: 0.0001 μB (∫|ρ↑−ρ↓|, with the PAW one-centre terms)
E sigma→0 (E₀):  -275508.272813 eV

Our DFT code, spin-polarised r²SCAN, polymorph S10, seeded moments: parallel (some lines and columns)
Crystal: 54 atoms, lattice volume = 1042.443 Å³
Starting moments: Σ|m| = 54 μB on 54 of 54 sites
SCF iter   1: F=-275445.079916 eV  dr2=9.44e1  M=2.577 μB ∫|m|=9.135 μB
SCF iter   2: F=-275494.288076 eV  dr2=2.87e1  M=0.001 μB ∫|m|=6.439 μB
SCF iter  11: F=-275507.955351 eV  dr2=9.47e-5  M=0.000 μB ∫|m|=0.228 μB
SCF iter  21: F=-275507.956447 eV  dr2=5.19e-11  M=0.000 μB ∫|m|=0.000 μB
SCF converged after 21 iterations
Magnetization: 0.0000 μB (309.0000 up, 309.0000 down)
Absolute magnetization: 0.0001 μB (∫|ρ↑−ρ↓|, with the PAW one-centre terms)
E sigma→0 (E₀):  -275507.956447 eV

Our DFT code, spin-polarised r²SCAN, polymorph S10, seeded moments: opposed 1 (some lines and columns)
Crystal: 54 atoms, lattice volume = 1042.443 Å³
Starting moments: Σ|m| = 54 μB on 54 of 54 sites
SCF iter   1: F=-275453.137142 eV  dr2=8.57e1  M=0.001 μB ∫|m|=9.565 μB
SCF iter   2: F=-275496.806706 eV  dr2=2.35e1  M=0.000 μB ∫|m|=7.028 μB
SCF iter  11: F=-275507.954421 eV  dr2=1.36e-4  M=0.000 μB ∫|m|=0.296 μB
SCF iter  21: F=-275507.956447 eV  dr2=8.56e-11  M=0.000 μB ∫|m|=0.000 μB
SCF converged after 21 iterations
Magnetization: 0.0000 μB (309.0000 up, 309.0000 down)
Absolute magnetization: 0.0001 μB (∫|ρ↑−ρ↓|, with the PAW one-centre terms)
E sigma→0 (E₀):  -275507.956447 eV

Our DFT code, spin-polarised r²SCAN, polymorph S10, seeded moments: opposed 2 (some lines and columns)
Crystal: 54 atoms, lattice volume = 1042.443 Å³
Starting moments: Σ|m| = 54 μB on 54 of 54 sites
SCF iter   1: F=-275453.435801 eV  dr2=8.54e1  M=0.000 μB ∫|m|=9.477 μB
SCF iter   2: F=-275496.847700 eV  dr2=2.35e1  M=0.000 μB ∫|m|=6.990 μB
SCF iter  11: F=-275507.953828 eV  dr2=1.06e-4  M=0.000 μB ∫|m|=0.338 μB
SCF iter  21: F=-275507.956447 eV  dr2=6.33e-11  M=0.000 μB ∫|m|=0.000 μB
SCF converged after 21 iterations
Magnetization: 0.0000 μB (309.0000 up, 309.0000 down)
Absolute magnetization: 0.0001 μB (∫|ρ↑−ρ↓|, with the PAW one-centre terms)
E sigma→0 (E₀):  -275507.956447 eV

Our DFT code, spin-polarised r²SCAN, polymorph S114, seeded moments: parallel (some lines and columns)
Crystal: 54 atoms, lattice volume = 1073.200 Å³
Starting moments: Σ|m| = 54 μB on 54 of 54 sites
SCF iter   1: F=-275451.618424 eV  dr2=8.80e1  M=1.896 μB ∫|m|=8.628 μB
SCF iter   2: F=-275492.424944 eV  dr2=3.13e1  M=0.041 μB ∫|m|=6.281 μB
SCF iter  11: F=-275507.976561 eV  dr2=8.16e-5  M=0.000 μB ∫|m|=0.260 μB
SCF iter  20: F=-275507.977941 eV  dr2=1.82e-10  M=0.000 μB ∫|m|=0.000 μB
SCF converged after 20 iterations
Magnetization: 0.0000 μB (309.0000 up, 309.0000 down)
Absolute magnetization: 0.0001 μB (∫|ρ↑−ρ↓|, with the PAW one-centre terms)
E sigma→0 (E₀):  -275507.977941 eV

Our DFT code, spin-polarised r²SCAN, polymorph S114, seeded moments: opposed 1 (some lines and columns)
Crystal: 54 atoms, lattice volume = 1073.200 Å³
Starting moments: Σ|m| = 54 μB on 54 of 54 sites
SCF iter   1: F=-275454.432340 eV  dr2=8.48e1  M=-0.000 μB ∫|m|=9.757 μB
SCF iter   2: F=-275496.417368 eV  dr2=2.41e1  M=0.000 μB ∫|m|=7.182 μB
SCF iter  11: F=-275507.975823 eV  dr2=1.14e-4  M=0.000 μB ∫|m|=0.303 μB
SCF iter  21: F=-275507.977941 eV  dr2=8.56e-11  M=0.000 μB ∫|m|=0.000 μB
SCF converged after 21 iterations
Magnetization: 0.0000 μB (309.0000 up, 309.0000 down)
Absolute magnetization: 0.0001 μB (∫|ρ↑−ρ↓|, with the PAW one-centre terms)
E sigma→0 (E₀):  -275507.977941 eV

Our DFT code, spin-polarised r²SCAN, polymorph S114, seeded moments: opposed 2 (some lines and columns)
Crystal: 54 atoms, lattice volume = 1073.200 Å³
Starting moments: Σ|m| = 54 μB on 54 of 54 sites
SCF iter   1: F=-275454.092916 eV  dr2=8.52e1  M=0.002 μB ∫|m|=9.380 μB
SCF iter   2: F=-275496.465465 eV  dr2=2.41e1  M=0.000 μB ∫|m|=6.832 μB
SCF iter  11: F=-275507.976208 eV  dr2=1.11e-4  M=0.000 μB ∫|m|=0.274 μB
SCF iter  21: F=-275507.977941 eV  dr2=4.52e-11  M=0.000 μB ∫|m|=0.000 μB
SCF converged after 21 iterations
Magnetization: 0.0000 μB (309.0000 up, 309.0000 down)
Absolute magnetization: 0.0001 μB (∫|ρ↑−ρ↓|, with the PAW one-centre terms)
E sigma→0 (E₀):  -275507.977941 eV

Our DFT code, spin-polarised r²SCAN, polymorph S15, seeded moments: parallel (some lines and columns)
Crystal: 54 atoms, lattice volume = 1051.219 Å³
Starting moments: Σ|m| = 54 μB on 54 of 54 sites
SCF iter   1: F=-275426.482634 eV  dr2=1.17e2  M=3.794 μB ∫|m|=9.276 μB
SCF iter   2: F=-275488.521570 eV  dr2=3.61e1  M=1.000 μB ∫|m|=6.368 μB
SCF iter  11: F=-275508.247944 eV  dr2=2.36e-4  M=0.000 μB ∫|m|=0.264 μB
SCF iter  20: F=-275508.249434 eV  dr2=3.97e-10  M=0.000 μB ∫|m|=0.000 μB
SCF converged after 20 iterations
Magnetization: 0.0000 μB (309.0000 up, 309.0000 down)
Absolute magnetization: 0.0001 μB (∫|ρ↑−ρ↓|, with the PAW one-centre terms)
E sigma→0 (E₀):  -275508.249434 eV

Our DFT code, spin-polarised r²SCAN, polymorph S15, seeded moments: opposed 1 (some lines and columns)
Crystal: 54 atoms, lattice volume = 1051.219 Å³
Starting moments: Σ|m| = 54 μB on 54 of 54 sites
SCF iter   1: F=-275434.603492 eV  dr2=1.08e2  M=-0.475 μB ∫|m|=9.830 μB
SCF iter   2: F=-275495.187888 eV  dr2=2.62e1  M=0.000 μB ∫|m|=7.095 μB
SCF iter  11: F=-275508.249065 eV  dr2=2.81e-4  M=0.000 μB ∫|m|=0.089 μB
SCF iter  20: F=-275508.249434 eV  dr2=1.36e-10  M=0.000 μB ∫|m|=0.000 μB
SCF converged after 20 iterations
Magnetization: 0.0000 μB (309.0000 up, 309.0000 down)
Absolute magnetization: 0.0001 μB (∫|ρ↑−ρ↓|, with the PAW one-centre terms)
E sigma→0 (E₀):  -275508.249434 eV

Our DFT code, spin-polarised r²SCAN, polymorph S15, seeded moments: opposed 2 (some lines and columns)
Crystal: 54 atoms, lattice volume = 1051.219 Å³
Starting moments: Σ|m| = 54 μB on 54 of 54 sites
SCF iter   1: F=-275434.510204 eV  dr2=1.08e2  M=0.250 μB ∫|m|=9.602 μB
SCF iter   2: F=-275487.828288 eV  dr2=3.70e1  M=-0.000 μB ∫|m|=6.942 μB
SCF iter  11: F=-275508.247734 eV  dr2=1.08e-4  M=0.000 μB ∫|m|=0.263 μB
SCF iter  21: F=-275508.249434 eV  dr2=3.56e-11  M=0.000 μB ∫|m|=0.000 μB
SCF converged after 21 iterations
Magnetization: 0.0000 μB (309.0000 up, 309.0000 down)
Absolute magnetization: 0.0001 μB (∫|ρ↑−ρ↓|, with the PAW one-centre terms)
E sigma→0 (E₀):  -275508.249434 eV

Our DFT code, spin-polarised r²SCAN, polymorph S17, seeded moments: parallel (some lines and columns)
Crystal: 54 atoms, lattice volume = 1034.427 Å³
Starting moments: Σ|m| = 54 μB on 54 of 54 sites
SCF iter   1: F=-275422.601055 eV  dr2=1.21e2  M=4.197 μB ∫|m|=9.480 μB
SCF iter   2: F=-275485.130243 eV  dr2=4.12e1  M=0.931 μB ∫|m|=6.388 μB
SCF iter  11: F=-275508.423767 eV  dr2=4.45e-4  M=0.000 μB ∫|m|=0.266 μB
SCF iter  21: F=-275508.425317 eV  dr2=1.02e-10  M=0.000 μB ∫|m|=0.000 μB
SCF converged after 21 iterations
Magnetization: 0.0000 μB (309.0000 up, 309.0000 down)
Absolute magnetization: 0.0001 μB (∫|ρ↑−ρ↓|, with the PAW one-centre terms)
E sigma→0 (E₀):  -275508.425317 eV

Our DFT code, spin-polarised r²SCAN, polymorph S17, seeded moments: opposed 1 (some lines and columns)
Crystal: 54 atoms, lattice volume = 1034.427 Å³
Starting moments: Σ|m| = 54 μB on 54 of 54 sites
SCF iter   1: F=-275434.488660 eV  dr2=1.09e2  M=0.743 μB ∫|m|=9.820 μB
SCF iter   2: F=-275486.711749 eV  dr2=3.86e1  M=0.000 μB ∫|m|=7.128 μB
SCF iter  11: F=-275508.423169 eV  dr2=8.93e-5  M=0.000 μB ∫|m|=0.305 μB
SCF iter  21: F=-275508.425317 eV  dr2=3.93e-11  M=0.000 μB ∫|m|=0.000 μB
SCF converged after 21 iterations
Magnetization: 0.0000 μB (309.0000 up, 309.0000 down)
Absolute magnetization: 0.0001 μB (∫|ρ↑−ρ↓|, with the PAW one-centre terms)
E sigma→0 (E₀):  -275508.425317 eV

Our DFT code, spin-polarised r²SCAN, polymorph S17, seeded moments: opposed 2 (some lines and columns)
Crystal: 54 atoms, lattice volume = 1034.427 Å³
Starting moments: Σ|m| = 54 μB on 54 of 54 sites
SCF iter   1: F=-275435.439762 eV  dr2=1.08e2  M=-0.090 μB ∫|m|=9.616 μB
SCF iter   2: F=-275489.439598 eV  dr2=3.47e1  M=0.000 μB ∫|m|=6.924 μB
SCF iter  11: F=-275508.423216 eV  dr2=8.76e-5  M=0.000 μB ∫|m|=0.303 μB
SCF iter  21: F=-275508.425317 eV  dr2=4.15e-11  M=0.000 μB ∫|m|=0.000 μB
SCF converged after 21 iterations
Magnetization: 0.0000 μB (309.0000 up, 309.0000 down)
Absolute magnetization: 0.0001 μB (∫|ρ↑−ρ↓|, with the PAW one-centre terms)
E sigma→0 (E₀):  -275508.425317 eV

Our DFT code, spin-polarised r²SCAN, polymorph S19, seeded moments: parallel (some lines and columns)
Crystal: 54 atoms, lattice volume = 1048.050 Å³
Starting moments: Σ|m| = 54 μB on 54 of 54 sites
SCF iter   1: F=-275408.050955 eV  dr2=1.38e2  M=3.920 μB ∫|m|=9.527 μB
SCF iter   2: F=-275482.330890 eV  dr2=4.49e1  M=0.799 μB ∫|m|=6.490 μB
SCF iter  11: F=-275508.429985 eV  dr2=1.12e-3  M=0.000 μB ∫|m|=0.302 μB
SCF iter  21: F=-275508.431539 eV  dr2=1.65e-10  M=0.000 μB ∫|m|=0.000 μB
SCF converged after 21 iterations
Magnetization: 0.0000 μB (309.0000 up, 309.0000 down)
Absolute magnetization: 0.0001 μB (∫|ρ↑−ρ↓|, with the PAW one-centre terms)
E sigma→0 (E₀):  -275508.431539 eV

Our DFT code, spin-polarised r²SCAN, polymorph S19, seeded moments: opposed 1 (some lines and columns)
Crystal: 54 atoms, lattice volume = 1048.050 Å³
Starting moments: Σ|m| = 54 μB on 54 of 54 sites
SCF iter   1: F=-275414.898698 eV  dr2=1.30e2  M=-0.321 μB ∫|m|=10.294 μB
SCF iter   2: F=-275481.620677 eV  dr2=4.53e1  M=0.000 μB ∫|m|=7.323 μB
SCF iter  11: F=-275508.429361 eV  dr2=9.77e-5  M=0.000 μB ∫|m|=0.304 μB
SCF iter  21: F=-275508.431539 eV  dr2=5.30e-11  M=0.000 μB ∫|m|=0.000 μB
SCF converged after 21 iterations
Magnetization: 0.0000 μB (309.0000 up, 309.0000 down)
Absolute magnetization: 0.0001 μB (∫|ρ↑−ρ↓|, with the PAW one-centre terms)
E sigma→0 (E₀):  -275508.431539 eV

Our DFT code, spin-polarised r²SCAN, polymorph S19, seeded moments: opposed 2 (some lines and columns)
Crystal: 54 atoms, lattice volume = 1048.050 Å³
Starting moments: Σ|m| = 54 μB on 54 of 54 sites
SCF iter   1: F=-275414.520435 eV  dr2=1.31e2  M=0.938 μB ∫|m|=10.379 μB
SCF iter   2: F=-275486.475793 eV  dr2=3.86e1  M=0.000 μB ∫|m|=7.194 μB
SCF iter  11: F=-275508.428894 eV  dr2=8.57e-5  M=0.000 μB ∫|m|=0.337 μB
SCF iter  21: F=-275508.431539 eV  dr2=5.08e-11  M=0.000 μB ∫|m|=0.000 μB
SCF converged after 21 iterations
Magnetization: 0.0000 μB (309.0000 up, 309.0000 down)
Absolute magnetization: 0.0001 μB (∫|ρ↑−ρ↓|, with the PAW one-centre terms)
E sigma→0 (E₀):  -275508.431539 eV

Our DFT code, spin-polarised r²SCAN, polymorph S67, seeded moments: parallel (some lines and columns)
Crystal: 54 atoms, lattice volume = 1076.897 Å³
Starting moments: Σ|m| = 54 μB on 54 of 54 sites
SCF iter   1: F=-275467.024597 eV  dr2=7.02e1  M=1.011 μB ∫|m|=8.478 μB
SCF iter   2: F=-275493.535603 eV  dr2=2.99e1  M=0.000 μB ∫|m|=6.281 μB
SCF iter  11: F=-275508.177943 eV  dr2=6.72e-5  M=0.000 μB ∫|m|=0.216 μB
SCF iter  20: F=-275508.178912 eV  dr2=1.07e-10  M=0.000 μB ∫|m|=0.000 μB
SCF converged after 20 iterations
Magnetization: 0.0000 μB (309.0000 up, 309.0000 down)
Absolute magnetization: 0.0001 μB (∫|ρ↑−ρ↓|, with the PAW one-centre terms)
E sigma→0 (E₀):  -275508.178912 eV

Our DFT code, spin-polarised r²SCAN, polymorph S67, seeded moments: opposed 1 (some lines and columns)
Crystal: 54 atoms, lattice volume = 1076.897 Å³
Starting moments: Σ|m| = 54 μB on 54 of 54 sites
SCF iter   1: F=-275465.930839 eV  dr2=7.08e1  M=0.000 μB ∫|m|=9.449 μB
SCF iter   2: F=-275497.547640 eV  dr2=2.25e1  M=0.000 μB ∫|m|=7.080 μB
SCF iter  11: F=-275508.177065 eV  dr2=1.22e-4  M=0.000 μB ∫|m|=0.279 μB
SCF iter  21: F=-275508.178912 eV  dr2=6.88e-11  M=0.000 μB ∫|m|=0.000 μB
SCF converged after 21 iterations
Magnetization: 0.0000 μB (309.0000 up, 309.0000 down)
Absolute magnetization: 0.0001 μB (∫|ρ↑−ρ↓|, with the PAW one-centre terms)
E sigma→0 (E₀):  -275508.178912 eV

Our DFT code, spin-polarised r²SCAN, polymorph S67, seeded moments: opposed 2 (some lines and columns)
Crystal: 54 atoms, lattice volume = 1076.897 Å³
Starting moments: Σ|m| = 54 μB on 54 of 54 sites
SCF iter   1: F=-275466.158763 eV  dr2=7.06e1  M=0.000 μB ∫|m|=9.254 μB
SCF iter   2: F=-275497.608222 eV  dr2=2.24e1  M=0.000 μB ∫|m|=6.920 μB
SCF iter  11: F=-275508.176916 eV  dr2=1.07e-4  M=0.000 μB ∫|m|=0.294 μB
SCF iter  21: F=-275508.178912 eV  dr2=7.31e-11  M=0.000 μB ∫|m|=0.000 μB
SCF converged after 21 iterations
Magnetization: 0.0000 μB (309.0000 up, 309.0000 down)
Absolute magnetization: 0.0001 μB (∫|ρ↑−ρ↓|, with the PAW one-centre terms)
E sigma→0 (E₀):  -275508.178912 eV

Our DFT code, spin-polarised r²SCAN, polymorph S91, seeded moments: parallel (some lines and columns)
Crystal: 54 atoms, lattice volume = 1082.911 Å³
Starting moments: Σ|m| = 54 μB on 54 of 54 sites
SCF iter   1: F=-275455.654340 eV  dr2=8.39e1  M=1.409 μB ∫|m|=8.542 μB
SCF iter   2: F=-275492.294173 eV  dr2=3.19e1  M=0.000 μB ∫|m|=6.278 μB
SCF iter  11: F=-275508.052533 eV  dr2=1.09e-4  M=0.000 μB ∫|m|=0.204 μB
SCF iter  20: F=-275508.053430 eV  dr2=6.81e-10  M=0.000 μB ∫|m|=0.000 μB
SCF converged after 20 iterations
Magnetization: 0.0000 μB (309.0000 up, 309.0000 down)
Absolute magnetization: 0.0001 μB (∫|ρ↑−ρ↓|, with the PAW one-centre terms)
E sigma→0 (E₀):  -275508.053430 eV

Our DFT code, spin-polarised r²SCAN, polymorph S91, seeded moments: opposed 1 (some lines and columns)
Crystal: 54 atoms, lattice volume = 1082.911 Å³
Starting moments: Σ|m| = 54 μB on 54 of 54 sites
SCF iter   1: F=-275455.977194 eV  dr2=8.33e1  M=0.000 μB ∫|m|=9.127 μB
SCF iter   2: F=-275496.850960 eV  dr2=2.38e1  M=0.000 μB ∫|m|=6.753 μB
SCF iter  11: F=-275508.051651 eV  dr2=1.34e-4  M=0.000 μB ∫|m|=0.275 μB
SCF iter  21: F=-275508.053430 eV  dr2=1.42e-10  M=0.000 μB ∫|m|=0.000 μB
SCF converged after 21 iterations
Magnetization: 0.0000 μB (309.0000 up, 309.0000 down)
Absolute magnetization: 0.0001 μB (∫|ρ↑−ρ↓|, with the PAW one-centre terms)
E sigma→0 (E₀):  -275508.053430 eV

Our DFT code, spin-polarised r²SCAN, polymorph S91, seeded moments: opposed 2 (some lines and columns)
Crystal: 54 atoms, lattice volume = 1082.911 Å³
Starting moments: Σ|m| = 54 μB on 54 of 54 sites
SCF iter   1: F=-275455.989154 eV  dr2=8.33e1  M=0.000 μB ∫|m|=9.307 μB
SCF iter   2: F=-275496.857239 eV  dr2=2.38e1  M=0.000 μB ∫|m|=6.896 μB
SCF iter  11: F=-275508.051795 eV  dr2=1.70e-4  M=0.000 μB ∫|m|=0.260 μB
SCF iter  21: F=-275508.053430 eV  dr2=1.61e-10  M=0.000 μB ∫|m|=0.000 μB
SCF converged after 21 iterations
Magnetization: 0.0000 μB (309.0000 up, 309.0000 down)
Absolute magnetization: 0.0001 μB (∫|ρ↑−ρ↓|, with the PAW one-centre terms)
E sigma→0 (E₀):  -275508.053430 eV
